# Thermal conductivity of the lattice: Sm4Au3Br11, polymorph S3

The nominal charges in Sm4Au3Br11 are Sm +2, Au +1 and Br -1.

Thermal conductivity of the lattice of polymorph S3, from three-phonon and isotope scattering in the learned potential (phono3py, relaxation times, with the terms between branches)
| T (K) | Mean over directions (W/(m K)) | Share from coherence between branches |
| --- | --- | --- |
| 100 | 1.23 | 11% |
| 200 | 0.713 | 26% |
| 300 | 0.553 | 37% |
| 600 | 0.396 | 56% |
| 900 | 0.343 | 66% |

At 300 K, in W/(m K)
| Mean | Error bar | Along a | Along b | Along c | Mean with 30 nm grains |
| --- | --- | --- | --- | --- | --- |
| 0.55 | ±0.18 | 0.366 | 0.923 | 0.412 | 0.454 |

Sources of the error bar of S3, added in quadrature
| Source | Arithmetic | Change (W/(m K)) |
| --- | --- | --- |
| Mesh, carried on to an endless one | (0.553 − 0.489)/(∛(147/60) − 1) | 0.184 |
| Range of the constants | 0.508 − 0.489 | 0.019 |

Diffusivity κ/C and effusivity √(κC) of S3, from the mean conductivity and the harmonic heat capacity
| T (K) | κ (W/(m K)) | C (MJ/(m³ K)) | Diffusivity (mm²/s) | Effusivity (W √s/(m² K)) |
| --- | --- | --- | --- | --- |
| 100 | 1.23 | 1.17 | 1.05 | 1200 |
| 300 | 0.553 | 1.40 | 0.395 | 880 |
| 600 | 0.396 | 1.43 | 0.278 | 750 |

The modes of S3 at 300 K, with medians weighted by the heat carried as particles
| Median frequency (THz) | Speed (km/s) | Lifetime (ps) | Mean free path (nm) |
| --- | --- | --- | --- |
| 0.7 | 1.06 | 9.3 | 11 |

Anharmonicity of S3
| T (K) | Width ÷ frequency, capped at 100%, mean by heat capacity | Heat capacity in overdamped modes | Anharmonic share of the rms force |
| --- | --- | --- | --- |
| 100 | 1.1% | 0.0% | 17% |
| 300 | 3.3% | 0.0% | 30% |
| 600 | 6.6% | 0.0% | 39% |

Limits and warnings
The bar is the mean's alone, and covers the mesh and the range of the third-order constants, but those constants weren't tested against DFT for S3. It doesn't cover the harmonic supercell's size, four-phonon scattering, the shift of frequencies with temperature or defects, which may matter more.
In S3 a coarser mesh changes the value at 300 K by −12%, so it isn't converged to better than that.
This is the lattice's part alone. If it is a metal, as in the DFT that relaxed it, the electrons carry heat too and scatter the phonons, and both are left out.
The potential has no spins, so magnetic order, its heat capacity and its coupling to the lattice are left out.
For Sm in S3 41% of the rms force isn't harmonic at 600 K, so that element's motion is rough from there.
No separate long-range electric term is added to the phonons, so the splitting of longitudinal from transverse optical modes is missing at Γ and rough near it.
The values are for a perfect crystal, and assume that the phase survives at each temperature.

Wall time and hardware
The test of anharmonicity, the third-order constants and phono3py's three runs, in the learned potential, for S3 (36 atoms in the cell): 935 s on one H100 and 20 CPU cores, both shared with up to five other calculations.


